# A shear to the peak of the stress for S3: Sr5Ge2Cl2

Its self-consistent runs, the preliminary ones and those for corrections included. Energies and band edges depend on the cutoff and k-points, and different programs and functionals share no zero. A gap that is reported also takes in k-points off these meshes
| Program | Functional | Cutoff (eV) | Cell | Å³/atom | k-points | Energy (eV) | Band edges on its mesh (eV) | Pressure (GPa) | Largest force (eV/Å) |
| --- | --- | --- | --- | --- | --- | --- | --- | --- | --- |
| Our DFT code | r2scan+rvv10 | 500 | Sr20Ge8Cl8 | 30.950 | 9 | −114198.85271 | 7.7792 8.1771 | −0.002 | 0.0013 |
| Our DFT code | r2scan+rvv10 | 500 | Sr20Ge8Cl8 | 30.950 | 17 | −114198.86017 | 7.7788 8.1770 | −0.001 | 0.0019 |
| Our DFT code | r2scan+rvv10 | 500 | Sr20Ge8Cl8 | 30.950 | 18 | −114198.84720 | 7.7783 8.1755 | 0.002 | 0.0011 |
| Our DFT code | r2scan+rvv10 | 500 | Sr20Ge8Cl8 | 31.259 | 18 | −114198.81874 | 7.6998 8.0709 | −0.381 | 0.0015 |
| Our DFT code | r2scan+rvv10 | 500 | Sr20Ge8Cl8 | 31.259 | 18 | −114198.83299 | 7.6837 8.0392 | −0.273 | 0.0017 |
| Our DFT code | r2scan+rvv10 | 500 | Sr20Ge8Cl8 | 31.259 | 18 | −114198.82513 | 7.6641 8.0667 | −0.363 | 0.0024 |
| Our DFT code | r2scan+rvv10 | 500 | Sr20Ge8Cl8 | 30.950 | 18 | −114198.83885 | 7.7792 8.1747 | 0.005 | 0.0014 |
| Our DFT code | r2scan+rvv10 | 500 | Sr20Ge8Cl8 | 30.950 | 18 | −114198.84238 | 7.7774 8.1754 | 0.003 | 0.0014 |
| Our DFT code | r2scan+rvv10 | 500 | Sr20Ge8Cl8 | 30.950 | 18 | −114198.84719 | 7.7786 8.1759 | −0.000 | 0.0016 |
| Our DFT code | r2scan+rvv10 | 500 | Sr20Ge8Cl8 | 30.950 | 18 | −114198.63639 | 7.7654 8.1560 | 0.031 | 0.0008 |
| Our DFT code | r2scan+rvv10 | 500 | Sr20Ge8Cl8 | 30.979 | 18 | −114198.63652 | 7.7542 8.1445 | −0.000 | 0.0001 |
| Our DFT code | r2scan+rvv10 | 500 | Sr20Ge8Cl8 | 31.019 | 18 | −114197.98226 | 7.6880 8.0630 | 0.089 | 0.0004 |
| Our DFT code | r2scan+rvv10 | 500 | Sr20Ge8Cl8 | 31.094 | 18 | −114197.98550 | 7.6405 8.0351 | 0.018 | 0.0008 |
| Our DFT code | r2scan+rvv10 | 500 | Sr20Ge8Cl8 | 31.129 | 18 | −114197.98493 | 7.6002 8.0228 | −0.001 | 0.0009 |
| Our DFT code | r2scan+rvv10 | 500 | Sr20Ge8Cl8 | 31.275 | 18 | −114196.98743 | 7.4873 7.8648 | 0.118 | 0.0019 |
| Our DFT code | r2scan+rvv10 | 500 | Sr20Ge8Cl8 | 31.358 | 18 | −114197.00088 | 7.4647 7.8343 | 0.051 | 0.0008 |
| Our DFT code | r2scan+rvv10 | 500 | Sr20Ge8Cl8 | 31.432 | 18 | −114196.99819 | 7.4356 7.8062 | −0.000 | 0.0014 |
| Our DFT code | r2scan+rvv10 | 500 | Sr20Ge8Cl8 | 31.446 | 18 | −114196.99596 | 7.4290 7.8005 | −0.002 | 0.0003 |
| Our DFT code | r2scan+rvv10 | 500 | Sr20Ge8Cl8 | 31.764 | 18 | −114195.75917 | 7.3205 7.5813 | 0.114 | 0.0087 |
| Our DFT code | r2scan+rvv10 | 500 | Sr20Ge8Cl8 | 31.868 | 18 | −114195.76846 | 7.2868 7.5443 | 0.019 | 0.0048 |
| Our DFT code | r2scan+rvv10 | 500 | Sr20Ge8Cl8 | 32.292 | 18 | −114194.45288 | 7.2146 7.2989 | 0.212 | 0.0047 |
| Our DFT code | r2scan+rvv10 | 500 | Sr20Ge8Cl8 | 32.292 | 36 | −114194.45468 | 7.2505 7.2989 | 0.212 | 0.0046 |
| Our DFT code | r2scan+rvv10 | 500 | Sr20Ge8Cl8 | 32.518 | 36 | −114194.48997 | 7.1684 7.2111 | 0.042 | 0.0051 |
| Our DFT code | r2scan+rvv10 | 500 | Sr20Ge8Cl8 | 32.595 | 36 | −114194.52133 |  | 0.127 | 0.0023 |
| Our DFT code | r2scan+rvv10 | 500 | Sr20Ge8Cl8 | 33.035 | 36 | −114194.67118 | 7.0592 7.0714 | −0.176 | 0.0041 |
| Our DFT code | r2scan+rvv10 | 500 | Sr20Ge8Cl8 | 32.826 | 36 | −114194.62983 | 7.0795 7.1348 | 0.068 | 0.0090 |
| Our DFT code | r2scan+rvv10 | 500 | Sr20Ge8Cl8 | 32.901 | 36 | −114194.64552 | 7.0651 7.1218 | 0.005 | 0.0053 |
| Our DFT code | r2scan+rvv10 | 500 | Sr20Ge8Cl8 | 32.915 | 36 | −114194.64433 | 7.0614 7.1175 | −0.003 | 0.0026 |
| Our DFT code | r2scan+rvv10 | 500 | Sr20Ge8Cl8 | 31.657 | 18 | −114196.40190 | 7.3468 7.6695 | −0.013 | 0.0040 |
| Our DFT code | r2scan+rvv10 | 500 | Sr20Ge8Cl8 | 32.396 | 18 | −114195.14347 | 7.1595 7.2471 | −0.113 | 0.0028 |
| Our DFT code | r2scan+rvv10 | 500 | Sr20Ge8Cl8 | 32.396 | 36 | −114195.14525 | 7.1594 7.2471 | −0.112 | 0.0027 |
| Our DFT code | r2scan+rvv10 | 500 | Sr20Ge8Cl8 | 32.257 | 36 | −114195.15181 | 7.2126 7.3258 | −0.091 | 0.0027 |
| Our DFT code | r2scan+rvv10 | 500 | Sr20Ge8Cl8 | 31.524 | 18 | −114195.03015 | 7.4440 7.6260 | 0.564 | 0.0056 |
| Our DFT code | r2scan+rvv10 | 500 | Sr20Ge8Cl8 | 32.155 | 18 | −114195.14548 | 7.2281 7.3820 | −0.039 | 0.0075 |
| Our DFT code | r2scan+rvv10 | 500 | Sr20Ge8Cl8 | 32.122 | 18 | −114195.13968 | 7.2385 7.3986 | −0.004 | 0.0115 |
| Our DFT code | r2scan+rvv10 | 500 | Sr20Ge8Cl8 | 32.106 | 18 | −114195.12867 | 7.2442 7.4100 | 0.035 | 0.0045 |
| Our DFT code | r2scan+rvv10 | 500 | Sr20Ge8Cl8 | 32.140 | 18 | −114195.12584 | 7.2353 7.3985 | 0.003 | 0.0098 |
| Our DFT code | r2scan+rvv10 | 500 | Sr20Ge8Cl8 | 32.532 | 18 | −114194.85293 | 7.1122 7.1551 | 0.085 | 0.0027 |
| Our DFT code | r2scan+rvv10 | 500 | Sr20Ge8Cl8 | 32.532 | 36 | −114194.85418 | 7.1377 7.1584 | 0.082 | 0.0040 |
| Our DFT code | r2scan+rvv10 | 500 | Sr20Ge8Cl8 | 32.622 | 36 | −114194.88496 | 7.1274 7.1702 | 0.050 | 0.0040 |
| Our DFT code | r2scan+rvv10 | 500 | Sr20Ge8Cl8 | 32.708 | 36 | −114194.90820 | 7.1045 7.1673 | −0.020 | 0.0063 |
| Our DFT code | r2scan+rvv10 | 500 | Sr20Ge8Cl8 | 32.680 | 36 | −114194.90125 | 7.1108 7.1725 | 0.017 | 0.0048 |
